# Thermal expansion and heat capacity: SrMnAg2I8, polymorph F3-2

The nominal charges in SrMnAg2I8 are Sr +2, Mn +4, Ag +1 and I -1.

Thermal expansion and heat capacity of polymorph F3-2, from harmonic phonons in the learned potential
| At 300 K | Value | Error bar | The bar covers |
| --- | --- | --- | --- |
| Volume expansion, first order (10⁻⁶/K) | 77.2 | ±10.2 | supercell, mesh and strain; the two theories |
| Grüneisen parameter, αBV/Cv | 1.12 | ±0.15 | supercell, mesh and strain; the two theories |
| Cp (J/(K mol of atoms)) | 25.27 | ±0.18 | supercell, mesh and strain; the expansion's bar |
| Vibrational entropy (J/(K mol of atoms)) | 52.84 | ±0.03 | supercell, mesh and strain |
| Static bulk modulus (GPa) | 16.5 | ±0.1 | supercell, mesh and strain |
| Cp (J/(g K)) | 0.221 | ±0.002 | supercell, mesh and strain; the expansion's bar |
| Debye temperature of the hot limit, from the mean square frequency (K) | 169 | not calculated | nothing |

Linear expansion of F3-2 at 300 K, to first order (10⁻⁶/K)
| Run | Along a | Along b | Along c | Least principal value | Middle | Greatest |
| --- | --- | --- | --- | --- | --- | --- |
| Main | 21.1 | 25.9 | 28.8 | −2.1 | 25.7 | 53.5 |
| Repeated with other settings | 24.6 | 24.7 | 28.7 | 9.5 | 24.7 | 44.9 |

Against temperature
| T (K) | Volume expansion, first order (10⁻⁶/K) | Volume expansion, quasi-harmonic over volume (10⁻⁶/K) | Cp, first order (J/(g K)) | Bulk modulus, quasi-harmonic over volume (GPa) |
| --- | --- | --- | --- | --- |
| 100 | 70.2 | 65.6 | 0.193 | 16.1 |
| 200 | 76.0 | 68.9 | 0.214 | 15.9 |
| 300 | 77.2 | none | 0.221 | none |
| 400 | 77.6 | none | 0.224 | none |

Sources of the error bar on the first-order volume expansion of F3-2, added in quadrature
| Source | Arithmetic | Change (10⁻⁶/K) |
| --- | --- | --- |
| supercell, mesh and strain | 79.08 − 77.16 | 1.92 |
| the two theories | (68.40 − 76.74) × 300/250 | −10.01 |

Limits and warnings
No bar covers anharmonicity beyond the quasi-harmonic level or the functional's error.
With the force constants interpolated between the supercell's own wave vectors, F3-2 has imaginary modes down to 0.13i THz, which are left out of any sum that meets them. At q = (1/6, 0, 0) in the conventional cell's reciprocal axes, interpolation gives 0.13i THz, and a supercell that holds that wave vector gives 0.37 THz. So that mode is an artefact of the interpolation.
The potential has no spins, so magnetic order, its heat capacity and its coupling to the lattice are left out.
In F3-2 51% of the rms force at 300 K isn't harmonic, so its values at that temperature and above are rough.
No separate long-range electric term is added to the phonons, so the splitting of longitudinal from transverse optical modes is missing at Γ and rough near it.
Values above room temperature assume that the phase survives.

Wall time and hardware
The relaxation and the phonons at rest, under strain and at each volume, with their tests, in the learned potential, for F3-2 (48 atoms in the cell): 13 s on one H100 and 20 CPU cores, both shared with up to five other calculations.
